# Phonons of AcSn in DFT: AcV9Sn2

Calculated with VASP (r²SCAN+rVV10) and phonopy.

## The displacements

| Run | Atom | Displacement (Å) | Energy above the undisplaced cell (meV) | Restoring force over displacement (eV/Å²) | Electronic steps |
| --- | --- | --- | --- | --- | --- |
| 1 | Ac 1 | −0.0139 0.0115 −0.0086 | 1.01 | 5.114 | 14 |
| 2 | Ac 1 | −0.0182 0.0000 0.0084 | 1.08 | 5.309 | 14 |
| 3 | Sn 15 | −0.0139 0.0115 −0.0086 | 0.62 | 4.297 | 14 |
| 4 | Sn 15 | −0.0182 0.0000 0.0084 | 0.94 | 4.590 | 14 |
| 5 | Ac 1 | 0.0139 −0.0115 0.0086 | 1.06 | 5.037 | 15 |
| 6 | Sn 15 | 0.0139 −0.0115 0.0086 | 1.15 | 4.339 | 14 |
| 7 | Ac 1 | 0.0182 0.0000 −0.0084 | 1.08 | 5.320 | 14 |
| 8 | Sn 15 | 0.0182 0.0000 −0.0084 | 0.94 | 4.621 | 13 |

## The run that the report quotes

```
DAV:   8    -0.132074304357E+04   -0.73161E-05   -0.96034E-04 11312   0.246E-01    0.328E-02
DAV:   9    -0.132074302439E+04    0.19174E-04   -0.31206E-04 11312   0.121E-01    0.148E-02
DAV:  10    -0.132074301698E+04    0.74132E-05   -0.93419E-05 10800   0.102E-01    0.998E-03
DAV:  11    -0.132074301447E+04    0.25099E-05   -0.28033E-05  9032   0.400E-02    0.465E-03
DAV:  12    -0.132074300974E+04    0.47300E-05   -0.49933E-06  5632   0.295E-02    0.249E-03
DAV:  13    -0.132074301140E+04   -0.16627E-05   -0.25613E-06  4808   0.162E-02    0.125E-03
DAV:  14    -0.132074301182E+04   -0.41563E-06   -0.86083E-07  3920   0.228E-02
   1 F= -.13207430E+04 E0= -.13206833E+04  d E =-.119486E+00
```

```
  FREE ENERGIE OF THE ION-ELECTRON SYSTEM (eV)
  ---------------------------------------------------
  free  energy   TOTEN  =     -1320.74301182 eV

  energy  without entropy=    -1320.62352555  energy(sigma->0) =    -1320.68326869
 POSITION                                       TOTAL-FORCE (eV/Angst)
 -----------------------------------------------------------------------------------
     -4.97805      1.03116     -1.14692        -0.001436      0.021459     -0.000522
    -14.93415      1.03116     -1.14692        -0.000587      0.020097     -0.003418
    -14.93415      1.03116     -5.73461         0.007333      0.013822      0.001591
     -9.95610      1.03116     -1.14692        -0.000158      0.023499     -0.000103
     -9.95610      1.03116     -5.73461         0.006267      0.032043      0.000701
    -12.44513     -5.15511     -1.14692        -0.000301      0.024952     -0.001977
    -17.42317     -5.15511     -1.14692         0.000531      0.021204      0.001987
    -19.91219     -1.03116     -3.44077         0.021903     -0.020059     -0.021601
    -12.44512      5.15511     -3.44077         0.001050     -0.022554      0.000783
    -14.93414     -1.03116      1.14692         0.001121     -0.024255      0.000574
     -7.46707      5.15511     -3.44077         0.011392     -0.023341      0.007901
     -9.95610     -1.03116      1.14692        -0.000191     -0.023368     -0.000854
     -9.95610     -1.03116     -3.44077         0.010775     -0.020117      0.008496
    -14.93414     -1.03116     -3.44077         0.020522     -0.022449     -0.019759
    -12.42696     -1.71003     -5.74298        -0.100791      0.006901      0.035496
    -14.93415      4.47624     -1.14692         0.000708      0.007976      0.000228
     -7.46708     -1.71003     -1.14692         0.000388      0.007996      0.001036
    -17.42317     -1.71003     -5.73461         0.000747      0.007613     -0.001040
     -2.48903     -1.71003     -1.14692         0.000103      0.005683      0.000867
    -12.44513     -1.71003     -1.14692         0.000588      0.006161      0.000564
    -17.42317     -1.71003     -1.14692         0.000915      0.007227     -0.000574
    -12.44512      1.71003      1.14692         0.005302     -0.010469     -0.002846
    -12.44512      1.71003     -3.44077        -0.001178     -0.010118     -0.002860
    -22.40122      1.71003     -3.44077        -0.000659     -0.004127     -0.002387
     -7.46707      1.71003     -3.44077         0.004379     -0.004778      0.000760
    -17.42317      1.71003     -3.44077         0.001493     -0.007015     -0.002218
     -9.95610     -4.47624     -3.44077         0.004323     -0.009673      0.001464
     -7.46707      1.71003      1.14692         0.005462     -0.004312     -0.002291
 -----------------------------------------------------------------------------------
    total drift:                                0.000329     -0.000088      0.000083
```

## Frequencies at the wave vectors that the supercell holds, in THz

(0.429, −0.286, −0.143): 1.39 1.49 1.68 1.93 2.01 2.03 2.71 2.74 3.29 3.35 3.53 3.69

(0.286, 0.143, −0.429): 1.42 1.61 1.88 1.98 2.16 2.38 2.76 2.84 3.07 3.10 3.56 3.70

(−0.143, 0.429, −0.286): 1.74 1.75 2.00 2.10 2.11 2.27 2.83 2.95 3.16 3.42 3.44 3.47

Further known sources of error: the form of the fit or interpolation.
